# Optical properties: KRbNb3TlO9, polymorph S1464

The nominal charges in KRbNb3TlO9 are K +1, Rb +1, Nb +5, Tl +1 and O -2.

Optical properties of KRbNb3TlO9 in polymorph S1464
Structure: S1464 (P1), 60 atoms
Method: independent electrons in r²SCAN+rVV10, shifted by 0.77 eV to HSE06's gap
Left out: excitons, local fields (not in the ±; a field response has them), transitions that need a phonon, spin–orbit coupling in the spectrum, bands over 23 eV up
Not converged: absorption just above the edge, and so its onset and a film's efficiency


VASP, diagonal of the static dielectric tensor before the shift (principal values and birefringence use the whole tensor)
     E(ev)        X           Y           Z
    0.000000    4.521383    4.423734    4.537988

VASP, HSE06's levels at the band edges (eV)
 k-point     4 :       0.5000    0.5000    0.0000
  band No.  band energies     occupation
    251       2.1111      2.00000
    252       2.2697      2.00000
    253       6.3006      0.00000
    254       6.3452      0.00000
 k-point     3 :       0.0000    0.5000    0.0000
  band No.  band energies     occupation
    251       2.1803      2.00000
    252       2.2248      2.00000
    253       6.1898      0.00000
    254       6.2741      0.00000

Direct transitions in r²SCAN+rVV10, with oscillator strengths f along x, y, z
lowest: 3.175 eV at (0, 0.333, 0), (O p 70% and Tl s 22%) → (Nb d 83% and O p 12%), f = 0.0152, 0.0032, 0.0208
lowest with f ≥ 0.05: 3.233 eV at Γ, (O p 66% and Tl s 26%) → (Nb d 84% and O p 12%), f = 0.0625, 0.0000, 0.0032

First and highest prominent peaks of the mean ε₂ below 14 eV
5.74 eV: 7.05, O p → Nb d 65% and O p → O p 15%
9.70 eV: 3.79, O p → Nb d 41% and O p → O p 14%

Highest prominent peak of the loss function below 24 eV
13.7 eV: 0.78
at the end of that range it is higher, 0.79, so that peak isn't the main loss
the last 2 eV aren't reliable (no local fields, and the bands are running out)

Colour of daylight after 10 µm (CIELAB)
after the shift: L* 100, a* 0, b* 0
with no shift: L* 100, a* 0, b* 0

Values (± is the change between k-meshes, and at least the last digit)
Gap in r²SCAN+rVV10 (eV): 3.15
Gap in HSE06 (eV): 3.92 ± 0.01
Least direct gap after the shift (eV): 3.94 ± 0.01
Gap in HSE06 with r²SCAN's spin–orbit change (eV): 3.91 ± 0.01
Mean electronic permittivity after the shift: 4.16 ± 0.01
Most that the missing bands could add to it, by the sum rule: 0.53
Mean permittivity with no shift: 4.49
Mean index at 589 nm: 2.108 ± 0.001
Birefringence at 589 nm without local fields: 0.045 ± 0.002
Abbe number: 21 ± 1
Energy at which absorption first reaches 1 per µm (eV): 3.97 ± 0.01
Absorption 0.5 eV above the least direct gap (1/µm): 5.0 ± 0.6
Exciton's radius in the hydrogen model (Å): 1.0 (under the model's least radius, 8; binding: no value)
Ideal solar efficiency of a 500 nm film (%): 0.0 ± 0.1
Solar limit of a perfect absorber with the same gap (%): 0.1 ± 0.1



Wall time and hardware
Rough PBE steps, only to start the orbitals (for the spectrum), in VASP at 600 eV, 60 atoms of S1464 (P1), 10 k-points, 310 bands: 418 s on 60 CPU cores (Intel(R) Xeon(R) Processor)
r²SCAN+rVV10, self-consistent (for the spectrum), in VASP at 600 eV, 60 atoms of S1464 (P1), 10 k-points, 310 bands: 487 s on 60 CPU cores (Intel(R) Xeon(R) Processor)
r²SCAN+rVV10, dielectric function at the held density (for the spectrum), in VASP at 600 eV, 60 atoms of S1464 (P1), 4 k-points, 540 bands: 197 s on 60 CPU cores (Intel(R) Xeon(R) Processor)
r²SCAN+rVV10, dielectric function at the held density (for the spectrum), in VASP at 600 eV, 60 atoms of S1464 (P1), 10 k-points, 540 bands: 493 s on 60 CPU cores (Intel(R) Xeon(R) Processor)
r²SCAN+rVV10, dipoles at single k-points at the held density (for the spectrum), in VASP at 600 eV, 60 atoms of S1464 (P1), 3 k-points, 360 bands: 286 s on 60 CPU cores (Intel(R) Xeon(R) Processor)
Rough PBE steps, only to start the orbitals (for HSE06's gap), in VASP at 500 eV, 60 atoms of S1464 (P1), 4 k-points, 315 bands: 193 s on 60 CPU cores (Intel(R) Xeon(R) Processor)
r²SCAN, self-consistent (for HSE06's gap), in VASP at 500 eV, 60 atoms of S1464 (P1), 4 k-points, 315 bands: 277 s on 60 CPU cores (Intel(R) Xeon(R) Processor)
r²SCAN, continued with the band edges' points (for HSE06's gap), in VASP at 500 eV, 60 atoms of S1464 (P1), 6 k-points, 310 bands: 267 s on 60 CPU cores (Intel(R) Xeon(R) Processor)
HSE06, self-consistent from converged r²SCAN orbitals (for HSE06's gap), in VASP at 500 eV, 60 atoms of S1464 (P1), 6 k-points, 300 bands: 2263 s on 60 CPU cores (Intel(R) Xeon(R) Processor)
Rough PBE steps, only to start the orbitals (for the error bar of HSE06's gap), in VASP at 500 eV, 60 atoms of S1464 (P1), 1 k-point, 315 bands: 23 s on 60 CPU cores (Intel(R) Xeon(R) Processor)
r²SCAN, self-consistent (for the error bar of HSE06's gap), in VASP at 500 eV, 60 atoms of S1464 (P1), 1 k-point, 315 bands: 34 s on 60 CPU cores (Intel(R) Xeon(R) Processor)
r²SCAN, continued with the band edges' points (for the error bar of HSE06's gap), in VASP at 500 eV, 60 atoms of S1464 (P1), 3 k-points, 310 bands: 74 s on 60 CPU cores (Intel(R) Xeon(R) Processor)
HSE06, self-consistent from converged r²SCAN orbitals (for the error bar of HSE06's gap), in VASP at 500 eV, 60 atoms of S1464 (P1), 3 k-points, 300 bands: 327 s on 60 CPU cores (Intel(R) Xeon(R) Processor)
Rough PBE steps, only to start the orbitals (for the spin–orbit change), in VASP at 500 eV, 60 atoms of S1464 (P1), 4 k-points, 315 bands: 117 s on 60 CPU cores (Intel(R) Xeon(R) Processor)
r²SCAN, self-consistent (for the spin–orbit change), in VASP at 500 eV, 60 atoms of S1464 (P1), 4 k-points, 315 bands: 143 s on 60 CPU cores (Intel(R) Xeon(R) Processor)
r²SCAN, continued with the band edges' points (for the spin–orbit change), in VASP at 500 eV, 60 atoms of S1464 (P1), 6 k-points, 310 bands: 185 s on 60 CPU cores (Intel(R) Xeon(R) Processor)
Rough PBE steps, only to start the orbitals of spinors (for the spin–orbit change; the 3 starts that it took to settle the electrons), in VASP at 500 eV, 60 atoms of S1464 (P1), 4 k-points, 615 bands: 1915 s on 60 CPU cores (Intel(R) Xeon(R) Processor)
r²SCAN with spin–orbit coupling, self-consistent (for the spin–orbit change; the 4 passes that it took to settle the electrons), in VASP at 500 eV, 60 atoms of S1464 (P1), 4 k-points, 615 bands: 3250 s on 60 CPU cores (Intel(R) Xeon(R) Processor)
r²SCAN with spin–orbit coupling, continued with the band edges' points (for the spin–orbit change), in VASP at 500 eV, 60 atoms of S1464 (P1), 6 k-points, 615 bands: 847 s on 60 CPU cores (Intel(R) Xeon(R) Processor)

Further known sources of error: the limited number of empty bands.
